# Excerpts of the DFT runs: Ca3Sc2Cr2S3F18

Calculated with VASP (r²SCAN+rVV10).

The nominal charges in Ca3Sc2Cr2S3F18 are Ca +2, Sc +3, Cr +6, S -2 and F -1.

VASP, the last line of OSZICAR for every state that had DFT:
polymorph F1, state F1-1, 56 atoms: 1 F= -.53130766E+03 E0= -.53130766E+03  d E =-.602449E-21  mag=    12.0000
    E0 / atoms = -531.30766 / 56 = -9.48764 eV
polymorph F1, state F1-5, 56 atoms: 1 F= -.53119163E+03 E0= -.53119163E+03  d E =-.779204E-39  mag=    11.9969
    E0 / atoms = -531.19163 / 56 = -9.48556 eV
polymorph F1, state F1-7, 56 atoms: 1 F= -.53110674E+03 E0= -.53110674E+03  d E =-.159506E-79  mag=    12.0025
    E0 / atoms = -531.10674 / 56 = -9.48405 eV
polymorph F1, state F1-18, 56 atoms: 1 F= -.53103757E+03 E0= -.53103757E+03  d E =-.860854E-12  mag=    12.0015
    E0 / atoms = -531.03757 / 56 = -9.48281 eV
polymorph F2, state F2-1, 56 atoms: 1 F= -.53101523E+03 E0= -.53101523E+03  d E =-.841313E-29  mag=    12.0007
    E0 / atoms = -531.01523 / 56 = -9.48241 eV
polymorph F2, state F2-5, 56 atoms: 1 F= -.53099677E+03 E0= -.53099677E+03  d E =-.354279E-52  mag=    12.0040
    E0 / atoms = -530.99677 / 56 = -9.48209 eV
polymorph F2, state F2-29, 56 atoms: 1 F= -.53083510E+03 E0= -.53083510E+03  d E =-.467307E-30  mag=    12.0000
    E0 / atoms = -530.83510 / 56 = -9.47920 eV
polymorph F2, state F2-101, 56 atoms: 1 F= -.53060225E+03 E0= -.53060225E+03  d E =-.255152E-54  mag=    12.0000
    E0 / atoms = -530.60225 / 56 = -9.47504 eV
polymorph S233, state S233, 56 atoms: 1 F= -.53057158E+03 E0= -.53057158E+03  d E =-.160992E-19  mag=    11.9996
    E0 / atoms = -530.57158 / 56 = -9.47449 eV
polymorph S971, state S971, 56 atoms: 1 F= -.52933897E+03 E0= -.52933897E+03  d E =-.169046E-23  mag=    11.9998
    E0 / atoms = -529.33897 / 56 = -9.45248 eV
polymorph F1, state F1-SQS, 56 atoms: 1 F= -.52742019E+03 E0= -.52742019E+03  d E =-.880065E-18  mag=    11.9994
    E0 / atoms = -527.42019 / 56 = -9.41822 eV
The same for the competing phases that are in no reaction up to 1200 K:
CrF3 (a lone molecule), 4 atoms: 1 F= -.33785031E+02 E0= -.33785031E+02  d E =-.485468E-12  mag=     3.0000
    E0 / atoms = -33.78503 / 4 = -8.44626 eV

VASP's OSZICAR for state F1-1:
       N       E                     dE             d eps       ncg     rms           ort
SDA:   1    -0.530080606622E+03   -0.53008E+03    0.00000E+00  1140   0.467E+01   0.000E+00
CGA:   2    -0.530744655697E+03   -0.66405E+00   -0.66472E+00  1140   0.458E+01   0.284E-02
CGA:   3    -0.530993692813E+03   -0.24904E+00   -0.24904E+00  1140   0.132E+01   0.304E-02
CGA:   4    -0.531157619768E+03   -0.16393E+00   -0.16431E+00  1140   0.777E+00   0.125E-02
CGA:   5    -0.531221299542E+03   -0.63680E-01   -0.63679E-01  1140   0.416E+00  -0.661E-03
CGA:   6    -0.531260370479E+03   -0.39071E-01   -0.39034E-01  1140   0.360E+00  -0.169E-03
CGA:   7    -0.531284487696E+03   -0.24117E-01   -0.24127E-01  1140   0.842E-01   0.290E-03
CGA:   8    -0.531292342939E+03   -0.78552E-02   -0.78578E-02  1140   0.564E-01   0.516E-04
CGA:   9    -0.531298376647E+03   -0.60337E-02   -0.60402E-02  1140   0.332E-01   0.189E-03
CGA:  10    -0.531302241842E+03   -0.38652E-02   -0.38689E-02  1140   0.158E-01   0.269E-03
CGA:  11    -0.531303996352E+03   -0.17545E-02   -0.17578E-02  1140   0.798E-02   0.140E-03
CGA:  12    -0.531305562501E+03   -0.15661E-02   -0.15678E-02  1140   0.652E-02  -0.280E-04
CGA:  13    -0.531306451722E+03   -0.88922E-03   -0.88936E-03  1140   0.263E-02   0.354E-04
CGA:  14    -0.531306862411E+03   -0.41069E-03   -0.40941E-03  1140   0.184E-02   0.896E-04
CGA:  15    -0.531307234559E+03   -0.37215E-03   -0.37136E-03  1140   0.102E-02   0.150E-04
CGA:  16    -0.531307424313E+03   -0.18975E-03   -0.19038E-03  1140   0.700E-03  -0.154E-04
CGA:  17    -0.531307564816E+03   -0.14050E-03   -0.14050E-03  1140   0.454E-03   0.207E-05
CGA:  18    -0.531307661341E+03   -0.96525E-04   -0.98055E-04  1140   0.287E-03  -0.245E-04
   1 F= -.53130766E+03 E0= -.53130766E+03  d E =-.602449E-21  mag=    12.0000

VASP's OUTCAR for state F1-1, positions and forces, with the atoms in the order F F F F F F F F F F F F F F F F F F F F F F F F F F F F F F F F F F F F S S S S S S Ca Ca Ca Ca Ca Ca Sc Sc Sc Sc Cr Cr Cr Cr:
 POSITION                                       TOTAL-FORCE (eV/Angst)
 -----------------------------------------------------------------------------------
      2.63488      2.84183      1.74769        -0.003111     -0.006752     -0.003144
      4.90808      1.61081      2.21304        -0.001771      0.003427     -0.000626
      2.08129      8.07028     10.33232        -0.009669      0.005715      0.001783
      4.76266     12.33941      5.04804        -0.000369     -0.006997     -0.001544
      3.99850      3.55605      4.03489         0.004923     -0.001125     -0.005089
      5.24586     10.07272      1.63462        -0.005318      0.000094     -0.000791
      5.90472      5.38509      4.34991        -0.005407      0.003171     -0.001099
      2.08189      5.18428      4.25063         0.000984      0.004949      0.000819
      1.40777      9.88290      1.20415         0.005468     -0.001940      0.008275
      7.80311     10.91992     11.29308         0.000430     -0.010207      0.002321
      7.14845      5.26218      6.59103         0.003285      0.003948      0.008093
      7.15786      7.81988      5.03751         0.003697      0.000581      0.001837
      0.66013      3.07876      3.47830        -0.008368     -0.005689     -0.013132
      3.14152     11.07913      3.01936        -0.000456     -0.002814     -0.000148
      4.76104      7.17426      6.10375         0.000296      0.003640      0.006831
      1.79685      5.57120      1.57180        -0.012752     -0.002912     -0.004018
      2.99008      6.80153      8.10540        -0.000684      0.004748     -0.001999
      5.16768      9.41459      4.21943         0.006984      0.005742      0.002399
      3.26523      7.70533      4.10080        -0.008412      0.006238     -0.003439
      6.99679      6.13477      9.41588        -0.003317     -0.004471     -0.000885
      7.08366     11.09373      3.58238         0.004294     -0.001701      0.003248
      4.31857      6.42049     10.18600         0.003138      0.005659      0.005569
      4.43266      6.25689      2.55958         0.000028      0.001940     -0.008309
      2.71267      4.45352      9.30185        -0.004023     -0.003869     -0.002395
      2.89560     12.87031      9.93137         0.002709     -0.001454     -0.003473
      5.33302      4.11444      9.22360         0.004328      0.003997     -0.005349
      1.99789      2.90190      5.78980         0.001100     -0.012300      0.002654
      4.53908      4.37900      0.99713         0.002982      0.002592     -0.008349
      6.26687     12.90181     10.33045        -0.003044     -0.000365     -0.003692
      5.80510      3.01103      5.92330        -0.003367     -0.006500      0.011511
      5.75518      0.60931      0.03899        -0.000062      0.002338     -0.004286
      3.90982      2.37782      7.67507         0.000825     -0.004511      0.007624
      2.38725      0.76696      0.19156        -0.000927      0.000910      0.006715
      0.26879      2.95277      0.33098         0.003978     -0.000964      0.004116
      6.60267      7.63128      2.60741         0.004015      0.003188     -0.004406
      3.84239      4.74160      6.47479        -0.000874      0.005240      0.002029
      2.55886      9.69389      6.24922         0.000269     -0.002023     -0.001390
      5.85787      9.04135      9.19257        -0.003322      0.001028     -0.002161
      7.15743     10.63996      6.60452         0.005681      0.000728     -0.003836
      4.00231     10.00081      9.21378         0.005804     -0.000703      0.007083
      3.84575     10.82977      7.37977         0.003287      0.001981      0.001668
      7.04918     10.63137      8.60525        -0.004914     -0.001133     -0.002267
      6.15650      6.03652      0.92815        -0.027706      0.000929     -0.002753
      0.85753      1.36788      1.86754         0.001288     -0.015674     -0.009510
      4.24511      2.29884      0.04776         0.003807      0.000658      0.000287
      5.27277      5.93039      7.95231        -0.003415      0.011304      0.006708
      1.75918      9.15419      3.27830        -0.016842     -0.003368     -0.002882
      2.45319      6.67449      5.98491        -0.000014      0.018375      0.001654
      3.86774      2.81483      9.68871        -0.011508     -0.008669      0.011564
      5.09123     11.24828      3.34620        -0.007688     -0.007674      0.002139
      3.18389      4.58308      2.48106         0.049436      0.035881      0.002832
      5.32724      7.37484      4.16404         0.019087      0.010694      0.009905
      6.31694      9.90167      0.03989        -0.003194     -0.045472     -0.025645
      3.90522      2.95315      5.83806         0.001312     -0.013639      0.005026
      2.43102      6.29466      9.86666         0.008221     -0.007331     -0.013416
      7.10210      4.07923      5.03980        -0.001120      0.030564      0.015343
 -----------------------------------------------------------------------------------
    total drift:                               -0.020538     -0.051429     -0.021018
